# A search for the whole electrode reaction for S2: GdMnSbO5

Its self-consistent runs, the preliminary ones and those for corrections included. Energies and band edges depend on the cutoff and k-points, and different programs and functionals share no zero
| Program | Functional | Cutoff (eV) | Cell | Å³/atom | k-points | Energy (eV) | Pressure (GPa) | Largest force (eV/Å) |
| --- | --- | --- | --- | --- | --- | --- | --- | --- |
| VASP | r2scan+rvv10 (spin) | 500 | Mn6O8 | 11.164 | 8 | −171.78652 |  | 0.0314 |
| VASP | r2scan+rvv10 (spin) | 600 | Mn6O8 | 11.203 | 8 | −171.84262 | −0.046 | 0.0088 |
| VASP | r2scan+rvv10 (spin) | 600 | Mn6O8 | 11.203 | 21 | −171.84262 | −0.049 | 0.0092 |
| VASP | r2scan+rvv10 (spin) | 500 | Mn6O8 | 11.203 | 12 | −172.09122 |  | 0.2442 |
| VASP | r2scan+rvv10 (spin) | 500 | Mn6O8 | 11.203 | 12 | −171.78896 |  | 0.0216 |
| VASP | r2scan+rvv10 (spin) | 500 | Mn6O8 | 11.203 | 12 | −172.17910 |  | 0.1269 |
| VASP | r2scan+rvv10 (spin) | 500 | Mn6O8 | 11.203 | 18 | −172.27445 |  | 0.2002 |
| VASP | r2scan+rvv10 (spin) | 600 | Mn6O8 | 11.007 | 8 | −172.36959 | 0.028 | 0.0120 |
| VASP | r2scan+rvv10 (spin) | 500 | Gd6Sb2O14 | 13.703 | 7 | −443.83616 |  | 0.0574 |
| VASP | r2scan+rvv10 (spin) | 600 | Gd6Sb2O14 | 13.602 | 7 | −443.89027 | 0.010 | 0.0071 |
| VASP | r2scan+rvv10 (spin) | 500 | Gd6Sb2O14 | 13.602 | 7 | −443.86257 |  | 0.0089 |
| VASP | r2scan+rvv10 (spin) | 500 | Gd6Sb2O14 | 13.602 | 7 | −443.84644 |  | 0.0064 |
| VASP | r2scan+rvv10 (spin) | 500 | Gd6Sb2O14 | 13.602 | 7 | −443.86605 |  | 0.0103 |
| VASP | r2scan+rvv10 (spin) | 600 | Gd6Sb2O14 | 13.602 | 18 | −443.91051 | −0.007 | 0.0075 |
| VASP | r2scan+rvv10 (spin) | 500 | Gd6Sb10O24 | 16.055 | 3 | −729.74136 |  | 0.0823 |
| VASP | r2scan+rvv10 (spin) | 600 | Gd6Sb10O24 | 15.857 | 3 | −729.84456 | 0.069 | 0.0222 |
| VASP | r2scan+rvv10 (spin) | 500 | Gd6Sb10O24 | 15.857 | 4 | −729.77800 |  | 0.0308 |
| VASP | r2scan+rvv10 (spin) | 500 | Gd6Sb10O24 | 15.857 | 3 | −729.77526 |  | 0.0305 |
| VASP | r2scan+rvv10 (spin) | 500 | Gd6Sb10O24 | 15.857 | 4 | −729.78020 |  | 0.0311 |
| VASP | r2scan+rvv10 (spin) | 600 | Gd6Sb10O24 | 15.857 | 9 | −729.85785 | 0.023 | 0.0263 |
| VASP | r2scan+rvv10 (spin) | 500 | Gd3Mn2Sb3O14 | 12.583 | 6 | −365.52000 |  | 0.0817 |
| VASP | r2scan+rvv10 (spin) | 600 | Gd3Mn2Sb3O14 | 12.529 | 6 | −365.56500 | −0.035 | 0.0080 |
| VASP | r2scan+rvv10 (spin) | 600 | Gd3Mn2Sb3O14 | 12.529 | 18 | −365.56641 | −0.039 | 0.0075 |
| VASP | r2scan+rvv10 (spin) | 500 | Gd3Mn2Sb3O14 | 12.529 | 10 | −365.52841 |  | 0.0132 |
| VASP | r2scan+rvv10 (spin) | 500 | Gd3Mn2Sb3O14 | 12.529 | 10 | −365.52852 |  | 0.0097 |
| VASP | r2scan+rvv10 (spin) | 500 | Gd3Mn2Sb3O14 | 12.529 | 10 | −365.54471 |  | 0.0229 |
| VASP | r2scan+rvv10 (spin) | 500 | Gd3Mn2Sb3O14 | 12.529 | 10 | −365.55583 |  | 0.0153 |
| VASP | r2scan+rvv10 (spin) | 600 | Gd3Mn2Sb3O14 | 12.529 | 14 | −365.59363 | −0.111 | 0.0116 |
| VASP | r2scan+rvv10 (spin) | 500 | Mn16O24 | 10.415 | 4 | −453.12808 |  | 4.1524 |
| VASP | r2scan+rvv10 (spin) | 600 | Mn16O24 | 10.373 | 4 | −480.54117 | −0.029 | 0.0261 |
| VASP | r2scan+rvv10 (spin) | 500 | Mn16O24 | 10.373 | 7 | −478.94469 |  | 0.3851 |
| VASP | r2scan+rvv10 (spin) | 500 | Mn16O24 | 10.373 | 7 | −480.37016 |  | 0.0351 |
| VASP | r2scan+rvv10 (spin) | 500 | Mn16O24 | 10.373 | 14 | −479.34915 |  | 0.3776 |
| VASP | r2scan+rvv10 (spin) | 600 | Mn16O24 | 10.336 | 10 | −479.89196 | −0.025 | 0.0392 |
| VASP | r2scan+rvv10 (spin) | 600 | Mn16O24 | 10.373 | 11 | −480.52871 | −0.056 | 0.0249 |
| VASP | r2scan+rvv10 (spin) | 600 | Mn16O24 | 10.336 | 21 | −479.89190 | −0.041 | 0.0400 |
| VASP | r2scan+rvv10 (spin) | 500 | Li2O1 | 7.961 | 16 | −19.90133 |  | 0.0000 |
| VASP | r2scan+rvv10 | 600 | Li2O1 | 7.968 | 10 | −19.90801 | 0.002 | 0.0000 |
| VASP | r2scan+rvv10 | 600 | Li2O1 | 7.968 | 35 | −19.90823 | 0.003 | 0.0000 |
| VASP | r2scan+rvv10 (spin) | 500 | Li6Sb2 | 19.622 | 8 | −80.78822 |  | 0.0083 |
| VASP | r2scan+rvv10 | 600 | Li6Sb2 | 19.623 | 8 | −80.82006 | 0.003 | 0.0025 |
| VASP | r2scan+rvv10 | 600 | Li6Sb2 | 19.623 | 24 | −80.86803 | −0.196 | 0.0038 |
| VASP | r2scan+rvv10 (spin) | 500 | Li4Gd4O8 | 12.936 | 10 | −273.25438 |  | 0.0680 |
| VASP | r2scan+rvv10 (spin) | 600 | Li4Gd4O8 | 12.804 | 8 | −273.31026 | 0.100 | 0.0102 |
| VASP | r2scan+rvv10 (spin) | 500 | Li4Gd4O8 | 12.804 | 10 | −273.27888 |  | 0.0233 |
| VASP | r2scan+rvv10 (spin) | 500 | Li4Gd4O8 | 12.804 | 10 | −273.26528 |  | 0.0235 |
| VASP | r2scan+rvv10 (spin) | 500 | Li4Gd4O8 | 12.804 | 10 | −273.26994 |  | 0.0237 |
| VASP | r2scan+rvv10 (spin) | 500 | Li8Gd8O16 | 12.804 | 10 | −546.56039 |  | 0.0121 |
| VASP | r2scan+rvv10 (spin) | 500 | Li4Gd4O8 | 12.804 | 13 | −273.26468 |  | 0.0232 |
| VASP | r2scan+rvv10 (spin) | 600 | Li4Gd4O8 | 12.804 | 30 | −273.32560 | 0.031 | 0.0097 |
| VASP | r2scan+rvv10 (spin) | 500 | Sb4O8 | 12.907 | 13 | −166.10136 |  | 0.0462 |
| VASP | r2scan+rvv10 | 600 | Sb4O8 | 12.714 | 12 | −166.12667 | −0.067 | 0.0103 |
| VASP | r2scan+rvv10 | 600 | Sb4O8 | 12.714 | 42 | −166.12368 | −0.084 | 0.0111 |
| VASP | r2scan+rvv10 (spin) | 500 | Mn1 | 11.036 | 22 | −15.58073 |  | 0.0000 |
| VASP | r2scan+rvv10 (spin) | 600 | Mn1 | 11.104 | 72 | −15.58174 | −0.119 | 0.0000 |
| VASP | r2scan+rvv10 | 500 | Mn1 | 11.104 | 120 | −15.51126 |  | 0.0000 |
| VASP | r2scan+rvv10 (spin) | 500 | Mn1 | 11.104 | 120 | −15.57607 |  | 0.0000 |
| VASP | r2scan+rvv10 (spin) | 500 | Mn2 | 11.104 | 169 | −31.43062 |  | 0.0000 |
| VASP | r2scan+rvv10 (spin) | 500 | Mn1 | 11.104 | 119 | −15.57563 |  | 0.0000 |
| VASP | r2scan+rvv10 (spin) | 500 | Mn2 | 11.104 | 175 | −31.82110 |  | 0.0000 |
| VASP | r2scan+rvv10 (spin) | 500 | Mn4 | 11.104 | 111 | −62.94171 |  | 0.7836 |
| VASP | r2scan+rvv10 (spin) | 500 | Mn1 | 11.104 | 145 | −15.57089 |  | 0.0000 |
| VASP | r2scan+rvv10 (spin) | 500 | Mn4 | 11.104 | 89 | −63.39983 |  | 0.0000 |
| VASP | r2scan+rvv10 (spin) | 500 | Mn4 | 11.104 | 282 | −63.21918 |  | 0.6365 |
| VASP | r2scan+rvv10 (spin) | 500 | Mn4 | 11.104 | 98 | −63.03996 |  | 0.3540 |
| VASP | r2scan+rvv10 (spin) | 500 | Mn1 | 12.671 | 120 | −15.63864 |  | 0.0000 |
| VASP | r2scan+rvv10 (spin) | 500 | Mn2 | 12.671 | 169 | −31.68994 |  | 0.0000 |
| VASP | r2scan+rvv10 (spin) | 500 | Mn1 | 12.671 | 119 | −15.63880 |  | 0.0000 |
| VASP | r2scan+rvv10 (spin) | 600 | Mn2 | 14.703 | 90 | −32.12108 | 0.229 | 0.0000 |
| VASP | r2scan+rvv10 (spin) | 600 | Mn2 | 14.781 | 70 | −32.12744 | −0.181 | 0.0000 |
| VASP | r2scan+rvv10 (spin) | 600 | Mn4 | 13.750 | 24 | −63.86335 | 0.020 | 0.0031 |
| VASP | r2scan+rvv10 (spin) | 600 | Mn4 | 13.599 | 20 | −63.84294 | −0.059 | 0.0084 |
| VASP | r2scan+rvv10 (spin) | 600 | Mn2 | 14.577 | 98 | −31.90358 | −0.287 | 0.0000 |
| VASP | r2scan+rvv10 (spin) | 600 | Mn2 | 14.571 | 80 | −31.90057 | −0.049 | 0.0000 |
| VASP | r2scan+rvv10 (spin) | 600 | Mn2 | 14.781 | 322 | −32.12334 | −0.056 | 0.0000 |
| VASP | r2scan+rvv10 (spin) | 500 | Mn1 | 11.036 | 120 | −15.57508 |  | 0.0000 |
| VASP | r2scan+rvv10 (spin) | 500 | Mn2 | 11.036 | 175 | −31.80678 |  | 0.0000 |
| VASP | r2scan+rvv10 (spin) | 500 | Mn1 | 11.036 | 119 | −15.57331 |  | 0.0000 |
| VASP | r2scan+rvv10 (spin) | 600 | Mn2 | 14.753 | 90 | −32.12086 | −0.023 | 0.0000 |
| VASP | r2scan+rvv10 (spin) | 600 | Mn2 | 14.772 | 70 | −32.12744 | −0.022 | 0.0000 |
| VASP | r2scan+rvv10 (spin) | 500 | Mn1 | 15.817 | 104 | −15.77825 |  | 0.0000 |
| VASP | r2scan+rvv10 (spin) | 500 | Mn2 | 15.817 | 144 | −31.95454 |  | 0.0000 |
| VASP | r2scan+rvv10 (spin) | 500 | Mn2 | 15.817 | 144 | −31.76111 |  | 0.0000 |
